# A search for the easiest hydrolysis for F3-1: Ba5MgZnFeAgBr18

Its self-consistent runs, the preliminary ones and those for corrections included. Energies and band edges depend on the cutoff and k-points, and different programs and functionals share no zero
| Program | Functional | Cutoff (eV) | Cell | Å³/atom | k-points | Energy (eV) | Pressure (GPa) | Largest force (eV/Å) |
| --- | --- | --- | --- | --- | --- | --- | --- | --- |
| VASP | r2scan+rvv10 (spin) | 500 | Ag1Br1 | 24.320 | 10 | −32.67743 |  | 0.0000 |
| VASP | r2scan+rvv10 | 600 | Ag1Br1 | 23.739 | 8 | −32.68647 | 0.016 | 0.0000 |
| VASP | r2scan+rvv10 | 600 | Ag1Br1 | 23.739 | 22 | −32.70513 | −0.200 | 0.0000 |
| VASP | r2scan+rvv10 (spin) | 500 | Ba4Br8 | 34.482 | 6 | −244.60674 |  | 0.0300 |
| VASP | r2scan+rvv10 | 600 | Ba4Br8 | 33.643 | 6 | −244.63729 | 0.013 | 0.0059 |
| VASP | r2scan+rvv10 | 600 | Ba4Br8 | 33.643 | 16 | −244.64337 | 0.022 | 0.0074 |
| VASP | r2scan+rvv10 (spin) | 500 | Fe2Br6 | 29.284 | 5 | −114.13127 |  | 0.0897 |
| VASP | r2scan+rvv10 (spin) | 600 | Fe2Br6 | 27.336 | 4 | −114.30787 | 0.033 | 0.0112 |
| VASP | r2scan+rvv10 | 500 | Fe2Br6 | 27.336 | 5 | −110.55120 |  | 1.2291 |
| VASP | r2scan+rvv10 (spin) | 500 | Fe2Br6 | 27.336 | 5 | −114.18031 |  | 0.0159 |
| VASP | r2scan+rvv10 (spin) | 500 | Fe2Br6 | 27.336 | 5 | −114.19034 |  | 0.0582 |
| VASP | r2scan+rvv10 (spin) | 500 | Fe4Br12 | 27.336 | 4 | −228.40756 |  | 0.0180 |
| VASP | r2scan+rvv10 (spin) | 500 | Fe2Br6 | 27.336 | 8 | −114.18069 |  | 0.0163 |
| VASP | r2scan+rvv10 (spin) | 500 | Fe4Br12 | 27.336 | 4 | −228.37767 |  | 0.0575 |
| VASP | r2scan+rvv10 (spin) | 600 | Fe2Br6 | 27.336 | 19 | −114.31915 | −0.231 | 0.0645 |
| VASP | r2scan+rvv10 (spin) | 600 | Fe4Br12 | 27.336 | 10 | −228.66638 | −0.022 | 0.0185 |
| VASP | r2scan+rvv10 (spin) | 500 | Mg1Br2 | 27.920 | 12 | −35.28991 |  | 0.0003 |
| VASP | r2scan+rvv10 | 600 | Mg1Br2 | 26.528 | 9 | −35.29247 | −0.004 | 0.0008 |
| VASP | r2scan+rvv10 | 600 | Mg1Br2 | 26.528 | 38 | −35.30372 | −0.064 | 0.0058 |
| VASP | r2scan+rvv10 (spin) | 500 | Zn16Br32 | 32.265 | 3 | −602.11630 |  | 0.0382 |
| VASP | r2scan+rvv10 | 600 | Zn16Br32 | 28.784 | 3 | −602.57781 | 0.052 | 0.0067 |
| VASP | r2scan+rvv10 | 600 | Zn16Br32 | 28.818 | 3 | −602.57747 | 0.032 | 0.0030 |
| VASP | r2scan+rvv10 | 600 | Zn16Br32 | 28.818 | 5 | −602.65226 | 0.003 | 0.0087 |
| VASP | r2scan+rvv10 (spin) | 500 | Fe2Ag2Br8 | 33.514 | 6 | −179.39764 |  | 0.0682 |
| VASP | r2scan+rvv10 (spin) | 600 | Fe2Ag2Br8 | 31.454 | 4 | −179.61576 | 0.017 | 0.0034 |
| VASP | r2scan+rvv10 | 500 | Fe2Ag2Br8 | 31.454 | 6 | −173.67468 |  | 0.7981 |
| VASP | r2scan+rvv10 (spin) | 500 | Fe2Ag2Br8 | 31.454 | 6 | −179.46802 |  | 0.0121 |
| VASP | r2scan+rvv10 (spin) | 500 | Fe2Ag2Br8 | 31.454 | 6 | −179.49005 |  | 0.0080 |
| VASP | r2scan+rvv10 (spin) | 500 | Fe4Ag4Br16 | 31.454 | 5 | −358.97659 |  | 0.0110 |
| VASP | r2scan+rvv10 (spin) | 500 | Fe2Ag2Br8 | 31.454 | 6 | −179.46428 |  | 0.0121 |
| VASP | r2scan+rvv10 (spin) | 600 | Fe2Ag2Br8 | 31.454 | 12 | −179.66519 | −0.108 | 0.0111 |
| VASP | r2scan+rvv10 (spin) | 500 | Ba4Mg2Br12 | 33.030 | 6 | −315.06217 |  | 0.0301 |
| VASP | r2scan+rvv10 | 600 | Ba4Mg2Br12 | 31.975 | 5 | −315.12002 | 0.023 | 0.0056 |
| VASP | r2scan+rvv10 | 600 | Ba4Mg2Br12 | 31.975 | 14 | −315.12124 | 0.034 | 0.0056 |
| VASP | r2scan+rvv10 (spin) | 500 | Ba4Zn4Br16 | 33.444 | 5 | −395.18723 |  | 0.0724 |
| VASP | r2scan+rvv10 | 600 | Ba4Zn4Br16 | 32.466 | 5 | −395.26262 | 0.011 | 0.0147 |
| VASP | r2scan+rvv10 | 600 | Ba4Zn4Br16 | 32.466 | 12 | −395.26318 | 0.044 | 0.0153 |
| VASP | r2scan+rvv10 | 600 | O1H2 | 650.000 | 1 | −15.06425 | −0.002 | 0.0013 |
| VASP | r2scan+rvv10 | 600 | O1H2 | 650.000 | 1 | −15.06426 | −0.002 | 0.0012 |
| VASP | r2scan+rvv10 | 600 | H1Br1 | 975.000 | 1 | −16.70240 | −0.000 | 0.0005 |
| VASP | r2scan+rvv10 (spin) | 500 | Mg4H4O4Br4 | 15.461 | 10 | −134.94087 |  | 0.1461 |
| VASP | r2scan+rvv10 | 600 | Mg4H4O4Br4 | 14.999 | 6 | −135.00656 | 0.015 | 0.0104 |
| VASP | r2scan+rvv10 | 600 | Mg4H4O4Br4 | 14.999 | 24 | −135.01114 | −0.031 | 0.0102 |
| VASP | r2scan+rvv10 (spin) | 500 | Mg4Br2O6H6 | 12.270 | 11 | −131.67837 |  | 0.1887 |
| VASP | r2scan+rvv10 | 600 | Mg4Br2O6H6 | 11.812 | 8 | −131.74880 | 0.046 | 0.0128 |
| VASP | r2scan+rvv10 | 600 | Mg4Br2O6H6 | 11.812 | 33 | −131.75027 | −0.045 | 0.0138 |
| VASP | r2scan+rvv10 (spin) | 500 | Ag5Br6 | 25.247 | 10 | −176.70958 |  | 0.0369 |
| VASP | r2scan+rvv10 | 600 | Ag5Br6 | 24.564 | 12 | −176.87968 | −0.010 | 0.0136 |
| VASP | r2scan+rvv10 (spin) | 500 | Ag5Br6 | 24.564 | 22 | −176.72964 |  | 0.0163 |
| VASP | r2scan+rvv10 | 500 | Ag5Br6 | 24.564 | 22 | −176.72964 |  | 0.0157 |
| VASP | r2scan+rvv10 (spin) | 500 | Ag5Br6 | 24.564 | 22 | −176.72964 |  | 0.0164 |
| VASP | r2scan+rvv10 (spin) | 500 | Ag5Br6 | 24.564 | 22 | −176.72964 |  | 0.0162 |
| VASP | r2scan+rvv10 (spin) | 500 | Ag5Br6 | 24.564 | 22 | −176.72964 |  | 0.0165 |
| VASP | r2scan+rvv10 (spin) | 500 | Ag5Br6 | 24.564 | 22 | −176.72963 |  | 0.0162 |
| VASP | r2scan+rvv10 | 600 | Ag5Br6 | 24.564 | 63 | −176.83128 | 0.080 | 0.0183 |
| VASP | r2scan+rvv10 (spin) | 500 | Fe6Br18 | 28.708 | 3 | −342.37186 |  | 0.1854 |
| VASP | r2scan+rvv10 (spin) | 600 | Fe6Br18 | 27.447 | 3 | −342.89350 | 0.038 | 0.0124 |
| VASP | r2scan+rvv10 (spin) | 600 | Fe6Br18 | 27.447 | 14 | −342.90688 | 0.043 | 0.0099 |
| VASP | r2scan+rvv10 | 500 | Fe6Br18 | 27.447 | 4 | −331.65154 |  | 1.2220 |
| VASP | r2scan+rvv10 (spin) | 500 | Fe6Br18 | 27.447 | 4 | −342.51624 |  | 0.0142 |
| VASP | r2scan+rvv10 (spin) | 500 | Fe6Br18 | 27.447 | 4 | −342.53524 |  | 0.0625 |
| VASP | r2scan+rvv10 (spin) | 500 | Fe6Br18 | 27.447 | 4 | −342.56297 |  | 0.0211 |
| VASP | r2scan+rvv10 (spin) | 500 | Fe6Br18 | 27.447 | 4 | −342.54149 |  | 0.0641 |
| VASP | r2scan+rvv10 (spin) | 500 | Fe6Br18 | 27.447 | 4 | −342.53976 |  | 0.0651 |
| VASP | r2scan+rvv10 (spin) | 600 | Fe6Br18 | 27.447 | 9 | −342.95370 | −0.021 | 0.0207 |
| VASP | r2scan+rvv10 (spin) | 500 | Br8Fe3 | 34.688 | 8 | −157.32634 |  | 0.1524 |
| VASP | r2scan+rvv10 (spin) | 600 | Br8Fe3 | 29.416 | 8 | −157.75137 | −0.007 | 0.0177 |
| VASP | r2scan+rvv10 (spin) | 600 | Br8Fe3 | 29.350 | 8 | −157.75133 | 0.002 | 0.0019 |
| VASP | r2scan+rvv10 (spin) | 600 | Br8Fe3 | 29.350 | 24 | −157.75188 | 0.043 | 0.0027 |
| VASP | r2scan+rvv10 | 500 | Br8Fe3 | 29.350 | 12 | −150.27587 |  | 1.3241 |
| VASP | r2scan+rvv10 (spin) | 500 | Br8Fe3 | 29.350 | 12 | −157.55457 |  | 0.0073 |
| VASP | r2scan+rvv10 (spin) | 500 | Br8Fe3 | 29.350 | 12 | −157.45117 |  | 0.1721 |
| VASP | r2scan+rvv10 (spin) | 500 | Br16Fe6 | 29.350 | 8 | −315.32884 |  | 0.1543 |
| VASP | r2scan+rvv10 (spin) | 500 | Br8Fe3 | 29.350 | 13 | −157.55492 |  | 0.0063 |
| VASP | r2scan+rvv10 (spin) | 500 | Br8Fe3 | 29.350 | 12 | −157.53054 |  | 0.4487 |
| VASP | r2scan+rvv10 (spin) | 500 | Br16Fe6 | 29.350 | 6 | −315.36697 |  | 0.1523 |
| VASP | r2scan+rvv10 (spin) | 500 | Br16Fe6 | 29.350 | 6 | −314.87194 |  | 0.1423 |
| VASP | r2scan+rvv10 (spin) | 600 | Br16Fe6 | 29.028 | 4 | −315.77400 | 0.020 | 0.0172 |
| VASP | r2scan+rvv10 (spin) | 600 | Br16Fe6 | 29.083 | 6 | −315.78275 | −0.030 | 0.0033 |
| VASP | r2scan+rvv10 (spin) | 600 | Br16Fe6 | 29.083 | 13 | −315.78289 | 0.036 | 0.0035 |
| VASP | r2scan+rvv10 (spin) | 500 | Br8Fe3 | 34.688 | 13 | −157.32563 |  | 0.1520 |
| VASP | r2scan+rvv10 (spin) | 500 | Br8Fe3 | 34.688 | 13 | −157.25616 |  | 0.1159 |
| VASP | r2scan+rvv10 (spin) | 500 | Br16Fe6 | 34.688 | 8 | −314.86431 |  | 0.1633 |
